# Powder patterns and thermal motion: RbMg2Tl4HgI10, polymorph S253

DFT here is VASP in r²SCAN+rVV10.

The nominal charges in RbMg2Tl4HgI10 are Rb +1, Mg +2, Tl +1, Hg +1 and I -1.

Conventional cell of polymorph S253 at 300 K, from DFT's static cell and the learned potential's expansion by zero-point and thermal motion together
| Space group | a (Å) | b | c | α (°) | β | γ |
| --- | --- | --- | --- | --- | --- | --- |
| Pm | 10.545 | 13.659 | 10.619 | 90.0 | 102.9 | 90.0 |

Its highest X-ray peaks from 2θ = 3.1° to 70°, simulated for a wavelength of 1.5406 Å and lines 0.12° wide, each given by the reflection that adds the most at its top, and how far the learned potential's own cell would shift that
| h k l | d (Å) | 2θ (°) | Peak's height (highest = 100) | Shift in 2θ (°) |
| --- | --- | --- | --- | --- |
| 1 0 −1 | 8.278 | 10.68 | 38 | 0.10 |
| 1 3 −2 | 3.398 | 26.21 | 100 | 0.20 |
| 0 1 3 | 3.345 | 26.63 | 60 | 0.25 |
| 3 1 0 | 3.323 | 26.81 | 61 | 0.25 |
| 1 4 1 | 3.032 | 29.44 | 54 | 0.20 |
| 2 2 2 | 2.968 | 30.08 | 49 | 0.27 |

Mean square displacements in S253 at 300 K, in the learned potential (Å²)
| Mg | Rb | I | Hg | Tl |
| --- | --- | --- | --- | --- |
| 0.0320 | 0.0500 | 0.0443 | 0.0482 | 0.0561 |

Limits and warnings
Texture, absorption, anomalous scattering and diffuse scattering are left out.
Neutrons are strongly absorbed by natural Hg, and that absorption is left out.
With the force constants interpolated between the supercell's own wave vectors, S253 has imaginary modes down to 0.05i THz, which are left out of any sum that meets them. They may be artefacts of that interpolation.
In S253 51% of the rms force at 300 K isn't harmonic, so its values at that temperature and above are rough.
For Hg in S253 44% of the rms force isn't harmonic at 100 K, so that element's motion is rough from there.
No separate long-range electric term is added to the phonons, so the splitting of longitudinal from transverse optical modes is missing at Γ and rough near it.
